# Thermal expansion and heat capacity: Rb3Li2Tl2Ag2Sb9O27, polymorph S3

The nominal charges in Rb3Li2Tl2Ag2Sb9O27 are Rb +1, Li +1, Tl +1, Ag +1, Sb +5 and O -2.

Thermal expansion and heat capacity of polymorph S3, from harmonic phonons in the learned potential
| At 300 K | Value | Error bar | The bar covers |
| --- | --- | --- | --- |
| Volume expansion, first order (10⁻⁶/K) | 24.4 | ±2.9 | supercell, mesh and strain; the two theories |
| Volume expansion, quasi-harmonic over volume (10⁻⁶/K) | 26.4 | ±2.1 | the two theories; the fit's range |
| Grüneisen parameter, αBV/Cv | 0.78 | ±0.08 | supercell, mesh and strain; the two theories |
| Cp (J/(K mol of atoms)) | 18.99 | ±0.03 | supercell, mesh and strain; the expansion's bar |
| Vibrational entropy (J/(K mol of atoms)) | 21.67 | ±0.01 | supercell, mesh and strain |
| Static bulk modulus (GPa) | 70.6 | ±0.1 | supercell, mesh and strain |
| Bulk modulus, quasi-harmonic over volume (GPa) | 67.7 | ±0.7 | the fit's range |
| Cp (J/(g K)) | 0.353 | ±0.001 | supercell, mesh and strain; the expansion's bar |
| Debye temperature of the hot limit, from the mean square frequency (K) | 784 | not calculated | nothing |

Linear expansion of S3 at 300 K, to first order (10⁻⁶/K)
| Run | Along a | Along b | Along c | Least principal value | Middle | Greatest |
| --- | --- | --- | --- | --- | --- | --- |
| Main | 11.7 | 5.9 | 9.3 | 0.3 | 5.7 | 18.4 |
| Repeated with other settings | 11.2 | 5.9 | 10.9 | 2.8 | 5.4 | 18.1 |

Against temperature
| T (K) | Volume expansion, first order (10⁻⁶/K) | Volume expansion, quasi-harmonic over volume (10⁻⁶/K) | Cp, first order (J/(g K)) | Bulk modulus, quasi-harmonic over volume (GPa) |
| --- | --- | --- | --- | --- |
| 100 | 15.1 | 16.9 | 0.154 | 69.0 |
| 200 | 20.9 | 22.8 | 0.277 | 68.4 |
| 300 | 24.4 | 26.4 | 0.353 | 67.7 |
| 400 | 26.3 | 28.3 | 0.395 | 67.1 |
| 600 | 28.1 | none | 0.434 | none |
| 900 | 29.1 | none | 0.457 | none |

Sources of the error bar on the first-order volume expansion of S3, added in quadrature
| Source | Arithmetic | Change (10⁻⁶/K) |
| --- | --- | --- |
| supercell, mesh and strain | 26.37 − 24.36 | 2.01 |
| the two theories | 26.39 − 24.36 | 2.03 |

Limits and warnings
No bar covers anharmonicity beyond the quasi-harmonic level or the functional's error.
With the force constants interpolated between the supercell's own wave vectors, S3 has imaginary modes down to 0.55i THz, which are left out of any sum that meets them. At q = (1/5, 0, 0) in the conventional cell's reciprocal axes, interpolation gives 0.55i THz, and a supercell that holds that wave vector gives 0.54 THz. So that mode is an artefact of the interpolation. False softness tends to overstate the atoms' thermal motion, and makes other values that hang on the lowest modes less sure.
For Ag in S3 45% of the rms force isn't harmonic at 300 K, so that element's motion is rough from there.
No separate long-range electric term is added to the phonons, so the splitting of longitudinal from transverse optical modes is missing at Γ and rough near it.
Values above room temperature assume that the phase survives.

Wall time and hardware
The relaxation and the phonons at rest, under strain and at each volume, with their tests, in the learned potential, for S3 (45 atoms in the cell): 171 s on one H100 and 20 CPU cores, both shared with up to five other calculations.
